# A shear to the peak of the stress for F2-1: Be6Si2SeCl24

Its self-consistent runs, the preliminary ones and those for corrections included. Energies and band edges depend on the cutoff and k-points, and different programs and functionals share no zero. A gap that is reported also takes in k-points off these meshes
| Program | Functional | Cutoff (eV) | Cell | Å³/atom | k-points | Energy (eV) | Band edges on its mesh (eV) | Pressure (GPa) | Largest force (eV/Å) |
| --- | --- | --- | --- | --- | --- | --- | --- | --- | --- |
| Our DFT code | r2scan+rvv10 | 500 | Be6Si2Se1Cl24 | 24.176 | 10 | −33347.92653 | 1.0366 3.9222 | −0.000 | 0.0007 |
| Our DFT code | r2scan+rvv10 | 500 | Be6Si2Se1Cl24 | 24.176 | 36 | −33347.92653 | 1.0404 3.9222 | −0.000 | 0.0007 |
| Our DFT code | r2scan+rvv10 | 500 | Be6Si2Se1Cl24 | 24.176 | 13 | −33347.92439 | 1.0439 3.9227 | 0.002 | 0.0015 |
| Our DFT code | r2scan+rvv10 | 500 | Be6Si2Se1Cl24 | 24.418 | 13 | −33347.91312 | 0.9511 3.8285 | −0.182 | 0.0013 |
| Our DFT code | r2scan+rvv10 | 500 | Be6Si2Se1Cl24 | 24.418 | 13 | −33347.92022 | 0.9581 3.8317 | −0.087 | 0.0015 |
| Our DFT code | r2scan+rvv10 | 500 | Be6Si2Se1Cl24 | 24.418 | 13 | −33347.92014 | 0.9489 3.8286 | −0.080 | 0.0009 |
| Our DFT code | r2scan+rvv10 | 500 | Be6Si2Se1Cl24 | 24.176 | 13 | −33347.92194 | 1.0425 3.9233 | 0.005 | 0.0015 |
| Our DFT code | r2scan+rvv10 | 500 | Be6Si2Se1Cl24 | 24.176 | 13 | −33347.92307 | 1.0464 3.9287 | 0.000 | 0.0025 |
| Our DFT code | r2scan+rvv10 | 500 | Be6Si2Se1Cl24 | 24.178 | 13 | −33347.92448 | 1.0438 3.9218 | 0.001 | 0.0010 |
| Our DFT code | r2scan+rvv10 | 500 | Be6Si2Se1Cl24 | 24.184 | 13 | −33347.89321 | 1.0681 3.9190 | 0.035 | 0.0024 |
| Our DFT code | r2scan+rvv10 | 500 | Be6Si2Se1Cl24 | 24.270 | 13 | −33347.89357 | 1.0341 3.8852 | −0.004 | 0.0023 |
| Our DFT code | r2scan+rvv10 | 500 | Be6Si2Se1Cl24 | 24.392 | 13 | −33347.79692 | 1.0300 3.8426 | 0.061 | 0.0015 |
| Our DFT code | r2scan+rvv10 | 500 | Be6Si2Se1Cl24 | 24.532 | 13 | −33347.79846 | 0.9733 3.7890 | 0.003 | 0.0017 |
| Our DFT code | r2scan+rvv10 | 500 | Be6Si2Se1Cl24 | 24.543 | 13 | −33347.79847 | 0.9699 3.7858 | −0.000 | 0.0009 |
| Our DFT code | r2scan+rvv10 | 500 | Be6Si2Se1Cl24 | 24.817 | 13 | −33347.65265 | 0.9144 3.6941 | 0.065 | 0.0009 |
| Our DFT code | r2scan+rvv10 | 500 | Be6Si2Se1Cl24 | 24.988 | 13 | −33347.65503 | 0.8469 3.6310 | 0.002 | 0.0005 |
| Our DFT code | r2scan+rvv10 | 500 | Be6Si2Se1Cl24 | 24.999 | 13 | −33347.65501 | 0.8429 3.6279 | −0.000 | 0.0004 |
| Our DFT code | r2scan+rvv10 | 500 | Be6Si2Se1Cl24 | 25.457 | 13 | −33347.48557 | 0.7237 3.4762 | 0.041 | 0.0004 |
| Our DFT code | r2scan+rvv10 | 500 | Be6Si2Se1Cl24 | 25.597 | 13 | −33347.48746 | 0.6710 3.4319 | 0.007 | 0.0017 |
| Our DFT code | r2scan+rvv10 | 500 | Be6Si2Se1Cl24 | 25.651 | 13 | −33347.48747 | 0.6521 3.4192 | 0.001 | 0.0003 |
| Our DFT code | r2scan+rvv10 | 500 | Be6Si2Se1Cl24 | 26.304 | 13 | −33347.38079 | 0.4374 3.2628 | 0.044 | 0.0020 |
| Our DFT code | r2scan+rvv10 | 500 | Be6Si2Se1Cl24 | 26.678 | 13 | −33347.42353 | 0.3000 3.1542 | −0.029 | 0.0013 |
| Our DFT code | r2scan+rvv10 | 500 | Be6Si2Se1Cl24 | 26.750 | 13 | −33347.43423 | 0.2667 3.1308 | −0.014 | 0.0019 |
| Our DFT code | r2scan+rvv10 | 500 | Be6Si2Se1Cl24 | 26.713 | 13 | −33347.43601 | 0.2813 3.1454 | −0.010 | 0.0010 |
| Our DFT code | r2scan+rvv10 | 500 | Be6Si2Se1Cl24 | 26.657 | 13 | −33347.43719 | 0.3007 3.1658 | 0.003 | 0.0018 |
| Our DFT code | r2scan+rvv10 | 500 | Be6Si2Se1Cl24 | 26.661 | 13 | −33347.43739 | 0.2986 3.1641 | 0.003 | 0.0011 |
| Our DFT code | r2scan+rvv10 | 500 | Be6Si2Se1Cl24 | 26.680 | 13 | −33347.43760 | 0.2898 3.1570 | 0.003 | 0.0006 |
| Our DFT code | r2scan+rvv10 | 500 | Be6Si2Se1Cl24 | 26.724 | 13 | −33347.43909 | 0.2641 3.1369 | −0.000 | 0.0007 |
| Our DFT code | r2scan+rvv10 | 500 | Be6Si2Se1Cl24 | 26.767 | 13 | −33347.44316 | 0.2315 3.1127 | −0.008 | 0.0010 |
| Our DFT code | r2scan+rvv10 | 500 | Be6Si2Se1Cl24 | 26.810 | 13 | −33347.44900 | 0.1945 3.0847 | −0.022 | 0.0012 |
| Our DFT code | r2scan+rvv10 | 500 | Be6Si2Se1Cl24 | 26.852 | 13 | −33347.45472 | 0.1558 3.0553 | −0.042 | 0.0009 |
| Our DFT code | r2scan+rvv10 | 500 | Be6Si2Se1Cl24 | 26.865 | 13 | −33347.46080 | 0.1293 3.0358 | −0.062 | 0.0004 |
| Our DFT code | r2scan+rvv10 | 500 | Be6Si2Se1Cl24 | 26.844 | 13 | −33347.46755 | 0.1158 3.0275 | −0.079 | 0.0013 |
| Our DFT code | r2scan+rvv10 | 500 | Be6Si2Se1Cl24 | 25.324 | 13 | −33347.57200 | 0.7463 3.5197 | −0.007 | 0.0008 |
| Our DFT code | r2scan+rvv10 | 500 | Be6Si2Se1Cl24 | 25.298 | 13 | −33347.57219 | 0.7560 3.5281 | −0.001 | 0.0010 |
| Our DFT code | r2scan+rvv10 | 500 | Be6Si2Se1Cl24 | 25.977 | 13 | −33347.41664 | 0.5534 3.3490 | 0.042 | 0.0011 |
| Our DFT code | r2scan+rvv10 | 500 | Be6Si2Se1Cl24 | 26.382 | 13 | −33347.44123 | 0.4052 3.2458 | −0.002 | 0.0008 |
| Our DFT code | r2scan+rvv10 | 500 | Be6Si2Se1Cl24 | 26.674 | 13 | −33347.44619 | 0.2929 3.1550 | −0.016 | 0.0011 |
| Our DFT code | r2scan+rvv10 | 500 | Be6Si2Se1Cl24 | 26.550 | 13 | −33347.44842 | 0.3396 3.1965 | −0.011 | 0.0009 |
| Our DFT code | r2scan+rvv10 | 500 | Be6Si2Se1Cl24 | 26.522 | 13 | −33347.44858 | 0.3487 3.2060 | −0.003 | 0.0007 |
| Our DFT code | r2scan+rvv10 | 500 | Be6Si2Se1Cl24 | 26.515 | 13 | −33347.44860 | 0.3509 3.2088 | −0.000 | 0.0005 |
| Our DFT code | r2scan+rvv10 | 500 | Be6Si2Se1Cl24 | 25.148 | 13 | −33347.61413 | 0.7993 3.5776 | −0.002 | 0.0021 |
